# Fermi surface and conduction: Ba3Ta4Ga13, polymorph F1-4

Ba3Ta4Ga13 is treated as an alloy, with no charges.

The Fermi surface of state F1-4, which stands for 100% of the polymorph at 300 K (VASP, r²SCAN without spin polarisation or U; no spin–orbit coupling; BoltzTraP2; directions are Cartesian; ± is the change on a mesh twice as coarse)
| Quantity at 300 K | Value |
| --- | --- |
| Bands that are partly filled | 9 |
| The widest one's width (eV) | 1.08 |
| States per eV and atom | 0.378 ± 0.001 |
| Mean σ/τ (10¹⁹ S/(m s)) | 7.0 ± 1.5 |
| Unscreened plasma energy along (1.00, 0.00, 0.00) (eV) | 0.71 ± 0.29 |
| Unscreened plasma energy along (0.00, 0.00, 1.00) (eV) | 1.56 ± 0.29 |
| Unscreened plasma energy along (0.00, 1.00, 0.00) (eV) | 2.71 ± 0.21 |
| Root mean square speed (10⁶ m/s) | 0.27 |
| Resistivity times free path, for grains side by side (10⁻¹⁶ Ω m²) | 44 ± 7 |
| Seebeck coefficient with one time between collisions (μV/K) | −9 ± 8 |

Conditions
Two bands touch within 0.1 eV of the Fermi level. The Fourier series rounds that crossing, which tends to make the density of states too high and the speeds too low. Spin–orbit coupling, which is strong on Ta, may split bands and reshape the sheets.

Wall time and hardware
VASP, r²SCAN, the density and the bands on the dense mesh, with their sums; 40 atoms; 13611 s on 60 CPUs (AMD EPYC)
